# The vibrations under pressure: In2Ni3Si3, polymorph S26

The nominal charges in In2Ni3Si3 are In +3, Ni +2 and Si -4.

Settings, polymorph S26 of In2Ni3Si3
Our DFT code, 500 eV, 0 K, no spin or spin–orbit coupling; structure and forces: r²SCAN+rVV10
occupations: Gaussian smearing of 0.1 eV; no gap in r²SCAN+rVV10 on the 9×8×1 k-mesh
error bars cover: half the difference between squeezing and stretching; never the functional's error or temperature
not calculated: wave vectors other than Γ, pressures beyond these cells'

Modes at Γ under pressure, polymorph S26 of In2Ni3Si3: those with the least and the greatest Grüneisen parameter, and the one of highest frequency (one mode can be several of these)
cm⁻¹   symmetry  cm⁻¹ per GPa  Grüneisen
8.1    A         -0.20 ± 0.10  -2.34
21.3   A         1.59 ± 0.06   7.18
415.1  A         5.54 ± 0.20   1.29
bulk modulus from these cells: 96.5 GPa
modes that soften by more than their error bar: 2 of 189

Wall time and hardware
Our DFT code, r²SCAN+rVV10, the stress and forces of a strained cell: 64 atoms (P1 at rest), 11×8×1 k-points, 500 eV, 36 s (median of 12 runs) on one NVIDIA H100 GPU
Our DFT code, r²SCAN+rVV10, the forces in the squeezed cell: 64 atoms (P1 at rest), 9×8×1 k-points, 500 eV, 9 s (median of 385 runs) on one NVIDIA H100 GPU
Our DFT code, r²SCAN+rVV10, the forces in the stretched cell: 64 atoms (P1 at rest), 9×8×1 k-points, 500 eV, 10 s (median of 385 runs) on one NVIDIA H100 GPU
